# Phonons of Tl4SnS4 in DFT: GdTlSnS4

Calculated with VASP (r²SCAN+rVV10) and phonopy.

## The displacements

| Run | Atom | Displacement (Å) | Energy above the undisplaced cell (meV) | Restoring force over displacement (eV/Å²) | Electronic steps |
| --- | --- | --- | --- | --- | --- |
| 1 | Tl 1 | 0.0000 −0.0200 0.0000 | 0.44 | 2.016 | 12 |
| 2 | Tl 1 | −0.0200 0.0000 −0.0002 | 0.37 | 1.666 | 13 |
| 3 | Tl 1 | 0.0049 0.0000 −0.0194 | 0.35 | 1.685 | 10 |
| 4 | Tl 5 | 0.0000 −0.0200 0.0000 | 0.49 | 2.226 | 12 |
| 5 | Tl 5 | −0.0200 0.0000 −0.0002 | 0.39 | 2.312 | 12 |
| 6 | Tl 5 | 0.0049 0.0000 −0.0194 | 0.46 | 1.813 | 12 |
| 7 | Tl 9 | 0.0000 −0.0200 0.0000 | 0.43 | 2.097 | 12 |
| 8 | Tl 9 | −0.0200 0.0000 −0.0002 | 0.26 | 1.717 | 10 |
| 9 | Tl 9 | 0.0049 0.0000 −0.0194 | 0.36 | 1.424 | 12 |
| 10 | Tl 13 | 0.0000 −0.0200 0.0000 | 0.44 | 2.038 | 12 |
| 11 | Tl 13 | −0.0200 0.0000 −0.0002 | 0.49 | 2.059 | 13 |
| 12 | Tl 13 | 0.0049 0.0000 −0.0194 | 0.38 | 2.006 | 13 |
| 13 | Sn 17 | 0.0000 −0.0200 0.0000 | 2.90 | 14.641 | 10 |
| 14 | Sn 17 | −0.0200 0.0000 −0.0002 | 2.87 | 14.060 | 12 |
| 15 | Sn 17 | 0.0049 0.0000 −0.0194 | 2.70 | 13.138 | 13 |
| 16 | S 21 | 0.0000 −0.0200 0.0000 | 0.64 | 2.909 | 13 |
| 17 | S 21 | −0.0200 0.0000 −0.0002 | 1.49 | 7.180 | 12 |
| 18 | S 21 | 0.0049 0.0000 −0.0194 | 0.92 | 3.878 | 12 |
| 19 | S 25 | 0.0000 −0.0200 0.0000 | 1.51 | 7.363 | 12 |
| 20 | S 25 | −0.0200 0.0000 −0.0002 | 0.53 | 2.627 | 12 |
| 21 | S 25 | 0.0049 0.0000 −0.0194 | 0.98 | 4.213 | 13 |
| 22 | S 29 | 0.0000 −0.0200 0.0000 | 0.63 | 2.935 | 12 |
| 23 | S 29 | −0.0200 0.0000 −0.0002 | 1.57 | 7.597 | 13 |
| 24 | S 29 | 0.0049 0.0000 −0.0194 | 1.36 | 6.532 | 12 |
| 25 | S 33 | 0.0000 −0.0200 0.0000 | 1.66 | 7.699 | 12 |
| 26 | S 33 | −0.0200 0.0000 −0.0002 | 0.63 | 2.722 | 13 |
| 27 | S 33 | 0.0049 0.0000 −0.0194 | 1.21 | 5.561 | 14 |
| 28 | Tl 1 | 0.0000 0.0200 0.0000 | 0.37 | 1.995 | 12 |
| 29 | Tl 1 | 0.0200 0.0000 0.0002 | 0.30 | 1.710 | 13 |
| 30 | Tl 1 | −0.0049 0.0000 0.0194 | 0.33 | 1.710 | 12 |
| 31 | Tl 5 | 0.0000 0.0200 0.0000 | 0.42 | 2.269 | 13 |
| 32 | Tl 5 | 0.0200 0.0000 0.0002 | 0.51 | 2.193 | 11 |
| 33 | Tl 5 | −0.0049 0.0000 0.0194 | 0.27 | 1.817 | 13 |
| 34 | Tl 9 | 0.0000 0.0200 0.0000 | 0.42 | 2.147 | 12 |
| 35 | Tl 9 | 0.0200 0.0000 0.0002 | 0.43 | 1.738 | 11 |
| 36 | Tl 9 | −0.0049 0.0000 0.0194 | 0.21 | 1.426 | 13 |
| 37 | Tl 13 | 0.0000 0.0200 0.0000 | 0.38 | 2.060 | 13 |
| 38 | Tl 13 | 0.0200 0.0000 0.0002 | 0.33 | 2.081 | 12 |
| 39 | Tl 13 | −0.0049 0.0000 0.0194 | 0.41 | 1.950 | 11 |
| 40 | Sn 17 | 0.0000 0.0200 0.0000 | 2.89 | 14.401 | 10 |
| 41 | Sn 17 | 0.0200 0.0000 0.0002 | 2.78 | 14.100 | 12 |
| 42 | Sn 17 | −0.0049 0.0000 0.0194 | 2.53 | 12.977 | 13 |
| 43 | S 21 | 0.0000 0.0200 0.0000 | 0.53 | 2.879 | 11 |
| 44 | S 21 | 0.0200 0.0000 0.0002 | 1.32 | 6.814 | 12 |
| 45 | S 21 | −0.0049 0.0000 0.0194 | 0.66 | 3.962 | 12 |
| 46 | S 25 | 0.0000 0.0200 0.0000 | 1.52 | 7.816 | 10 |
| 47 | S 25 | 0.0200 0.0000 0.0002 | 0.53 | 2.626 | 13 |
| 48 | S 25 | −0.0049 0.0000 0.0194 | 0.71 | 4.175 | 12 |
| 49 | S 29 | 0.0000 0.0200 0.0000 | 0.55 | 2.940 | 12 |
| 50 | S 29 | 0.0200 0.0000 0.0002 | 1.38 | 7.160 | 12 |
| 51 | S 29 | −0.0049 0.0000 0.0194 | 1.32 | 6.860 | 12 |
| 52 | S 33 | 0.0000 0.0200 0.0000 | 1.34 | 7.263 | 10 |
| 53 | S 33 | 0.0200 0.0000 0.0002 | 0.47 | 2.787 | 12 |
| 54 | S 33 | −0.0049 0.0000 0.0194 | 1.05 | 5.701 | 12 |

## The run that the report quotes

```
DAV:   4    -0.108225921550E+04   -0.64087E-02   -0.28940E-02  3664   0.143E+00    0.488E-01
DAV:   5    -0.108225937038E+04   -0.15488E-03   -0.59101E-03  3680   0.601E-01    0.528E-02
DAV:   6    -0.108225941727E+04   -0.46886E-04   -0.78844E-04  3136   0.302E-01    0.577E-02
DAV:   7    -0.108225933722E+04    0.80045E-04   -0.35167E-04  3680   0.112E-01    0.158E-02
DAV:   8    -0.108225935622E+04   -0.18995E-04   -0.54755E-05  3064   0.103E-01    0.207E-02
DAV:   9    -0.108225932956E+04    0.26661E-04   -0.28001E-05  3008   0.259E-02    0.586E-03
DAV:  10    -0.108225932885E+04    0.70153E-06   -0.35318E-06  1544   0.279E-02
   1 F= -.10822593E+04 E0= -.10822593E+04  d E =-.104524E-63
```

```
  FREE ENERGIE OF THE ION-ELECTRON SYSTEM (eV)
  ---------------------------------------------------
  free  energy   TOTEN  =     -1082.25932885 eV

  energy  without entropy=    -1082.25932885  energy(sigma->0) =    -1082.25932885
 POSITION                                       TOTAL-FORCE (eV/Angst)
 -----------------------------------------------------------------------------------
     -0.74902     -6.68942    -11.68981         0.004096      0.002032      0.009170
     -1.95760     -2.57659    -10.69939        -0.005568      0.002740     -0.009800
     -3.82582     -1.53624     -3.25808        -0.031401     -0.023079     -0.027796
     -2.61724     -5.64907     -4.24850         0.001972     -0.000595      0.007650
     -1.52287     -2.91925     -0.50684         0.023547     -0.120831      0.083925
     -4.92019     -7.03208     -6.99974        -0.000698      0.000396     -0.007385
     -3.05197     -5.30641    -14.44105         0.001614      0.001264     -0.007685
      0.34535     -1.19358     -7.94815        -0.000061     -0.000399      0.008196
      1.85612     -3.64360    -10.56358         0.002916      0.001849      0.004115
     -4.56274     -7.75643    -11.82562        -0.003973      0.001018     -0.002016
     -6.43095     -4.58206     -4.38431        -0.003192     -0.000733     -0.002150
     -0.01210     -0.46923     -3.12227        -0.021809     -0.020809      0.020651
     -3.89005     -3.14440     -6.99342         0.005454      0.007005      0.003543
     -2.55301     -7.25723     -0.51316         0.026084     -0.094033     -0.065933
     -0.68479     -5.08126     -7.95447        -0.004350     -0.006757     -0.004655
     -2.02183     -0.96843    -14.43473         0.002197     -0.010247      0.005507
     -1.97203     -0.98778     -1.82417         0.001327      0.291985     -0.006347
     -4.47103     -5.08061     -5.68241        -0.001171      0.000493     -0.004488
     -2.60281     -7.25788    -13.12372        -0.001871      0.001675     -0.006003
     -0.10381     -3.14505     -9.26548         0.004602      0.000425      0.004818
      1.54080     -6.53521     -9.50943         0.001288      0.002301      0.000984
     -4.24742     -2.42238    -12.87977         0.003132      0.004748      0.003253
     -6.11564     -1.69045     -5.43847        -0.004079     -0.001714     -0.001660
     -0.32742     -5.80328     -2.06812        -0.009239     -0.021844      0.004258
     -5.09552     -1.42137     -9.18509        -0.003497      0.001461      0.004794
      2.38890     -5.53420    -13.20411        -0.000294     -0.008583     -0.009803
      0.52068     -6.80429     -5.76280         0.003012     -0.002428     -0.002483
     -6.96374     -2.69146     -1.74378         0.007741     -0.000200     -0.000239
     -3.44257     -4.93387     -9.47570        -0.004273      0.001283      0.004136
      0.73595     -0.82104    -12.91350         0.003768      0.011141     -0.009055
     -1.13227     -3.29179     -5.47219         0.003928     -0.002703     -0.005261
     -5.31079     -7.40462     -2.03439         0.006112     -0.000341      0.008933
     -2.04872     -8.05550     -9.30696         0.005001      0.001418     -0.000982
     -0.65790     -3.94267    -13.08224        -0.005676     -0.000425      0.000787
     -2.52612     -0.17016     -5.64093        -0.002384      0.001039      0.002337
     -3.91694     -4.28299     -1.86565        -0.004254     -0.018550     -0.003314
 -----------------------------------------------------------------------------------
    total drift:                               -0.000230     -0.000205      0.000502
```

## Frequencies at the wave vectors that the supercell holds, in THz

Further known sources of error: the phonons' missing dipole–dipole term.
